# Phonons of KV3O8 in DFT: KTlV6Ag2Au2O18

Calculated with VASP (r²SCAN+rVV10) and phonopy.

## The displacements

| Run | Atom | Displacement (Å) | Energy above the undisplaced cell (meV) | Restoring force over displacement (eV/Å²) | Electronic steps |
| --- | --- | --- | --- | --- | --- |
| 1 | O 1 | −0.0016 −0.0148 0.0134 | 2.42 | 10.009 | 13 |
| 2 | O 1 | −0.0016 0.0148 0.0134 | 4.87 | 21.490 | 13 |
| 3 | O 1 | −0.0154 0.0000 −0.0127 | 3.60 | 15.424 | 13 |
| 4 | O 9 | −0.0016 −0.0148 0.0134 | 3.86 | 16.660 | 13 |
| 5 | O 9 | −0.0154 0.0000 −0.0127 | 0.76 | 4.063 | 13 |
| 6 | O 13 | −0.0016 −0.0148 0.0134 | 3.09 | 12.938 | 13 |
| 7 | O 13 | −0.0016 0.0148 0.0134 | 2.24 | 8.758 | 13 |
| 8 | O 13 | −0.0154 0.0000 −0.0127 | 3.65 | 16.097 | 13 |
| 9 | O 17 | −0.0016 −0.0148 0.0134 | 8.20 | 38.537 | 13 |
| 10 | O 17 | −0.0016 0.0148 0.0134 | 1.32 | 4.100 | 13 |
| 11 | O 17 | −0.0154 0.0000 −0.0127 | 5.68 | 25.501 | 13 |
| 12 | O 37 | −0.0016 −0.0148 0.0134 | 3.95 | 17.106 | 13 |
| 13 | O 37 | −0.0154 0.0000 −0.0127 | 2.45 | 12.056 | 13 |
| 14 | K 65 | −0.0016 −0.0148 0.0134 | 0.86 | 1.730 | 13 |
| 15 | K 65 | −0.0154 0.0000 −0.0127 | 0.59 | 2.818 | 13 |
| 16 | V 73 | −0.0016 −0.0148 0.0134 | 12.47 | 59.638 | 13 |
| 17 | V 73 | −0.0016 0.0148 0.0134 | 5.82 | 25.530 | 13 |
| 18 | V 73 | −0.0154 0.0000 −0.0127 | 9.29 | 43.918 | 13 |
| 19 | V 81 | −0.0016 −0.0148 0.0134 | 6.60 | 30.478 | 13 |
| 20 | V 81 | −0.0154 0.0000 −0.0127 | 4.87 | 24.423 | 13 |
| 21 | O 1 | 0.0016 0.0148 −0.0134 | 2.57 | 9.752 | 13 |
| 22 | O 1 | 0.0016 −0.0148 −0.0134 | 4.80 | 21.687 | 13 |
| 23 | O 1 | 0.0154 0.0000 0.0127 | 3.63 | 15.537 | 13 |
| 24 | O 9 | 0.0016 0.0148 −0.0134 | 3.90 | 16.918 | 13 |
| 25 | O 9 | 0.0154 0.0000 0.0127 | 0.84 | 3.960 | 13 |
| 26 | O 13 | 0.0016 0.0148 −0.0134 | 3.25 | 13.574 | 13 |
| 27 | O 13 | 0.0016 −0.0148 −0.0134 | 2.29 | 8.704 | 13 |
| 28 | O 13 | 0.0154 0.0000 0.0127 | 3.82 | 16.097 | 13 |
| 29 | O 17 | 0.0016 0.0148 −0.0134 | 8.96 | 42.165 | 13 |
| 30 | O 17 | 0.0016 −0.0148 −0.0134 | 1.37 | 4.142 | 13 |
| 31 | O 17 | 0.0154 0.0000 0.0127 | 5.33 | 24.371 | 13 |
| 32 | O 37 | 0.0016 0.0148 −0.0134 | 4.10 | 17.948 | 13 |
| 33 | O 37 | 0.0154 0.0000 0.0127 | 2.37 | 12.040 | 13 |
| 34 | K 65 | 0.0016 0.0148 −0.0134 | 0.88 | 1.750 | 13 |
| 35 | K 65 | 0.0154 0.0000 0.0127 | 0.54 | 2.851 | 13 |
| 36 | V 73 | 0.0016 0.0148 −0.0134 | 11.68 | 55.852 | 13 |
| 37 | V 73 | 0.0016 −0.0148 −0.0134 | 5.39 | 25.364 | 13 |
| 38 | V 73 | 0.0154 0.0000 0.0127 | 9.51 | 44.841 | 13 |
| 39 | V 81 | 0.0016 0.0148 −0.0134 | 6.71 | 30.966 | 13 |
| 40 | V 81 | 0.0154 0.0000 0.0127 | 4.85 | 24.172 | 13 |

## The run that the report quotes

```
DAV:   7    -0.105995339979E+04    0.34532E-03   -0.88040E-03 14424   0.695E-01    0.170E-01
DAV:   8    -0.105995362137E+04   -0.22158E-03   -0.33133E-03 15016   0.253E-01    0.892E-02
DAV:   9    -0.105995368107E+04   -0.59696E-04   -0.85198E-04 14584   0.178E-01    0.420E-02
DAV:  10    -0.105995368853E+04   -0.74655E-05   -0.28558E-04 13440   0.112E-01    0.227E-02
DAV:  11    -0.105995368968E+04   -0.11484E-05   -0.10801E-04 10912   0.612E-02    0.751E-03
DAV:  12    -0.105995369443E+04   -0.47489E-05   -0.45387E-05 10168   0.304E-02    0.574E-03
DAV:  13    -0.105995369564E+04   -0.12039E-05   -0.14003E-05  7432   0.237E-02
   1 F= -.10599537E+04 E0= -.10599537E+04  d E =-.333348E-37
```

```
  FREE ENERGIE OF THE ION-ELECTRON SYSTEM (eV)
  ---------------------------------------------------
  free  energy   TOTEN  =     -1059.95369564 eV

  energy  without entropy=    -1059.95369564  energy(sigma->0) =    -1059.95369564
 POSITION                                       TOTAL-FORCE (eV/Angst)
 -----------------------------------------------------------------------------------
     -2.00370      4.85300      3.79693        -0.032995     -0.039247      0.068605
     -6.96249      4.85300      3.81681        -0.003202     -0.010081      0.002675
     -2.00370     -3.41932      3.79693        -0.002673     -0.006935     -0.002758
     -6.96249     -3.41932      3.81681         0.000646     -0.003223      0.000276
     -3.84867      0.71684      3.69953         0.001161     -0.006497      0.004270
     -8.80746      0.71684      3.71940         0.000810     -0.000458     -0.003678
     -4.74226      0.71684     11.17611        -0.003806      0.006634     -0.010946
     -7.91387      0.71684     -3.75719         0.000687     -0.004252     -0.000411
     -1.15844      2.06808      4.24911        -0.010862      0.001656      0.010209
     -6.11723      2.06808      4.26899        -0.002512     -0.000140      0.004653
     -2.05203      2.06808     11.72570        -0.001424      0.001624     -0.002772
     -6.11723     -6.20424      4.26899        -0.002890      0.000633     -0.000963
     -5.04949      4.93781      5.58186        -0.009126     -0.072515      0.085727
     -9.11469     -3.33451     -1.87485        -0.007138     -0.000025      0.001046
     -5.04949     -3.33451      5.58186        -0.005198      0.000084      0.001854
     -9.11469      4.93781     -1.87485         0.001668     -0.012030      0.012782
     -2.86271      3.54111      6.28173         0.254348     -0.584838      0.637931
     -7.82150      3.54111      6.30160         0.002489     -0.005148      0.007136
     -2.86271     -4.73121      6.28173         0.000649     -0.001536      0.004283
     -6.92791      3.54111     -1.17499         0.001521     -0.005990      0.008078
     -3.84867      3.41932      3.69953         0.004659     -0.011020      0.057840
     -8.80746      3.41932      3.71940         0.001198      0.004718     -0.002142
     -3.84867     -4.85300      3.69953         0.006192      0.007922     -0.002699
     -8.80746     -4.85300      3.71940         0.001062      0.001580     -0.001802
     -4.69393      6.20424      3.24734        -0.031589      0.006536      0.008973
     -8.75913     -2.06808     -4.20937         0.002377     -0.000217      0.000435
     -4.69393     -2.06808      3.24734         0.004122      0.000182     -0.000051
     -9.65271     -2.06808      3.26722         0.011927      0.002182     -0.005618
     -3.88325     -3.54111      8.69132        -0.001277      0.002631     -0.009819
     -7.94845      4.73121      1.23460        -0.002013      0.003361     -0.006200
     -2.98966     -3.54111      1.21473        -0.003026      0.007578     -0.019829
     -7.94845     -3.54111      1.23460        -0.000643      0.003459     -0.006375
     -1.69647     -4.93781      9.39118         0.010892     -0.005997     -0.004106
     -5.76167      3.33451      1.93447         0.009547     -0.001574      0.000540
     -1.69647      3.33451      9.39118         0.001685      0.004556     -0.008729
     -5.76167     -4.93781      1.93447         0.007685      0.001278     -0.004357
     -2.72112      6.20424      5.75401        -0.028628     -0.097649      0.008688
     -6.78632     -2.06808     -1.70271        -0.001010     -0.001430      0.002139
     -2.72112     -2.06808      5.75401         0.000624      0.004947      0.000773
     -7.67990     -2.06808      5.77388         0.004435     -0.000160      0.001121
     -2.86271      0.59505      6.28173         0.004001      0.017840      0.013503
     -7.82150      0.59505      6.30160         0.003996      0.007089      0.008726
     -2.86271     -7.67727      6.28173         0.003732      0.013245      0.010885
     -6.92791      0.59505     -1.17499         0.000287      0.004379      0.006729
     -0.80288      0.80165      1.91460         0.006322     -0.001098     -0.000163
     -5.76167      0.80165      1.93447         0.007643      0.000088     -0.001677
     -1.69647      0.80165      9.39118         0.009515      0.003907     -0.004968
     -6.65526      0.80165      9.41105         0.006310      0.000545     -0.003646
     -4.15590     -0.80165     -1.89472        -0.024131     -0.007814     -0.001021
     -9.11469     -0.80165     -1.87485        -0.008506      0.000365      0.002064
     -5.04949     -0.80165      5.58186        -0.000842      0.004081      0.002533
    -10.00827     -0.80165      5.60174         0.006206      0.006402      0.005664
     -3.13125      2.06808      1.74245        -0.005151     -0.005594      0.000937
     -8.09004      2.06808      1.76233        -0.001863      0.001289     -0.003523
     -4.02484      2.06808      9.21904        -0.000676      0.011116     -0.007306
     -8.09004     -6.20424      1.76233        -0.002219      0.000880     -0.001110
     -3.88325     -0.59505      8.69132        -0.001310     -0.001858     -0.008209
     -7.94845      7.67727      1.23460        -0.001426     -0.003779     -0.006366
     -2.98966     -0.59505      1.21473        -0.001144     -0.003490     -0.003959
     -7.94845     -0.59505      1.23460        -0.000841     -0.002901     -0.006450
     -2.89729     -0.71684     11.27352        -0.001570      0.020430     -0.009907
     -6.06890     -0.71684     -3.65978        -0.005415      0.006657     -0.002654
     -2.00370     -0.71684      3.79693        -0.003566      0.004482      0.003195
     -6.96249     -0.71684      3.81681         0.000670      0.004943     -0.000765
     -5.56281      2.06808      6.97769        -0.013110     -0.009825      0.004924
     -9.62801     -6.20424     -0.47902         0.000743     -0.001351     -0.001207
     -4.66923      2.06808     -0.49890         0.003241     -0.000464     -0.002233
     -9.62801      2.06808     -0.47902         0.015742     -0.008434      0.002591
     -1.18314     -2.06808      7.99536        -0.002290     -0.000977      0.004267
     -6.14193     -2.06808      8.01523        -0.001709     -0.000704      0.003167
     -1.18314      6.20424      7.99536         0.000351      0.007739      0.001188
     -5.24834     -2.06808      0.53864        -0.003248      0.002276      0.001276
     -3.38754      4.55439      5.20017        -0.154367      0.851513     -0.870399
     -7.45114     -3.70314     -2.26991         0.007491      0.000278     -0.011539
     -3.38594     -3.70314      5.18680         0.005339     -0.006783     -0.009354
     -8.34472     -3.70314      5.20667         0.000047      0.001736     -0.010471
     -3.38594      7.83930      5.18680         0.029923     -0.070482     -0.001175
     -7.45114     -0.43302     -2.26991         0.011415      0.001891     -0.013223
     -3.38594     -0.43302      5.18680         0.001767     -0.011250     -0.020151
     -8.34472     -0.43302      5.20667        -0.004744     -0.003836     -0.008868
     -1.76165     -2.06808     11.82636        -0.065180     -0.030640     -0.008164
     -5.82685      6.20424      4.36965         0.041843      0.023284     -0.025778
     -0.86806     -2.06808      4.34978         0.003150      0.000976      0.001774
     -5.82685     -2.06808      4.36965        -0.006979     -0.003662     -0.001514
     -2.46643      3.70314      2.30966         0.004420      0.038020      0.037092
     -7.42522      3.70314      2.32953        -0.007342      0.004325      0.012802
     -3.36002      3.70314      9.78624        -0.006176     -0.005012      0.030357
     -7.42522     -4.56918      2.32953        -0.009022      0.003280      0.011474
     -4.98431      2.06808      3.14668        -0.005822     -0.006154     -0.011258
     -9.94309      2.06808      3.16655         0.003284     -0.009531      0.006362
     -4.98431     -6.20424      3.14668         0.000490     -0.009757      0.004573
     -9.04951      2.06808     -4.31003         0.006712      0.005251     -0.011295
     -2.46643      0.43302      2.30966        -0.006046     -0.000920      0.004055
     -7.42522      0.43302      2.32953        -0.008613     -0.006125      0.012600
     -3.36002      0.43302      9.78624        -0.006453     -0.020892      0.026319
     -7.42522     -7.83930      2.32953        -0.005245     -0.005573      0.012515
 -----------------------------------------------------------------------------------
    total drift:                                0.000582     -0.000119      0.001441
```

## Frequencies at the wave vectors that the supercell holds, in THz

(0.500, 0.000, 0.000): 1.53 2.24 2.29 2.35 2.40 2.77 3.06 3.07 3.26 3.45 3.96 4.03 4.17 4.74 5.15 5.28 5.45 5.71 5.91 6.15 6.30 6.31 6.69 6.93 7.18 7.39 7.61 7.66 7.88 7.95 8.33 8.36 8.37 8.54 8.82 9.05 9.31 9.41 10.82 10.83 10.92 11.22 12.03 12.10 13.02 13.21 13.37 13.71 14.29 14.61 14.90 15.55 15.73 15.98 16.47 17.56 17.92 18.77 19.17 19.97 20.40 23.17 23.73 23.88 24.72 24.87 30.42 30.63 30.99 31.00 31.66 31.71

(−0.250, 0.500, 0.500): 1.95 1.95 2.41 2.41 2.70 2.70 3.10 3.10 3.68 3.68 4.02 4.02 4.41 4.41 5.16 5.16 5.62 5.62 5.72 5.72 6.13 6.13 6.60 6.60 6.91 6.91 7.57 7.57 7.98 7.98 8.46 8.46 8.78 8.78 9.21 9.21 9.91 9.91 10.62 10.62 11.05 11.05 12.21 12.21 13.18 13.18 13.63 13.63 14.15 14.15 15.32 15.32 16.05 16.05 16.96 16.96 18.39 18.39 19.70 19.70 22.02 22.02 23.36 23.36 24.43 24.43 30.55 30.55 31.30 31.30 31.61 31.61

Further known sources of error: the phonons' missing dipole–dipole term.
